# A search for the first reaction for S15: Y2Ti3Pb3H30

Its self-consistent runs, the preliminary ones and those for corrections included. Energies and band edges depend on the cutoff and k-points, and different programs and functionals share no zero
| Program | Functional | Cutoff (eV) | Cell | Å³/atom | k-points | Energy (eV) | Pressure (GPa) | Largest force (eV/Å) |
| --- | --- | --- | --- | --- | --- | --- | --- | --- |
| VASP | r2scan+rvv10 (spin) | 500 | H2 | 11.780 | 30 | −6.81535 |  | 0.0908 |
| VASP | r2scan+rvv10 | 600 | H2 | 12.342 | 18 | −6.82594 | −0.005 | 0.0026 |
| VASP | r2scan+rvv10 | 600 | H2 | 92.853 | 18 | −6.81724 | 0.263 | 0.1970 |
| VASP | r2scan+rvv10 | 600 | H2 | 10.020 | 6 | −6.82759 | 0.105 | 0.0569 |
| VASP | r2scan+rvv10 | 600 | H2 | 15.795 | 22 | −6.82385 | 0.030 | 0.0083 |
| VASP | r2scan+rvv10 | 600 | H2 | 11.696 | 18 | −6.82570 | −0.004 | 0.0037 |
| VASP | r2scan+rvv10 (spin) | 500 | Ti1H2 | 7.190 | 30 | −23.39856 |  | 0.0000 |
| VASP | r2scan+rvv10 | 600 | Ti1H2 | 7.049 | 40 | −23.42828 | −0.040 | 0.0000 |
| VASP | r2scan+rvv10 (spin) | 500 | Ti1H2 | 7.049 | 102 | −23.41273 |  | 0.0000 |
| VASP | r2scan+rvv10 | 500 | Ti1H2 | 7.049 | 102 | −23.41273 |  | 0.0000 |
| VASP | r2scan+rvv10 | 600 | Ti1H2 | 7.049 | 405 | −23.43035 | 0.011 | 0.0000 |
| VASP | r2scan+rvv10 (spin) | 500 | Y6H18 | 9.594 | 6 | −199.47806 |  | 0.0717 |
| VASP | r2scan+rvv10 | 600 | Y6H18 | 9.476 | 12 | −199.57973 | 0.034 | 0.0033 |
| VASP | r2scan+rvv10 | 600 | Y6H18 | 9.476 | 32 | −199.58255 | −0.078 | 0.0027 |
| VASP | r2scan+rvv10 (spin) | 500 | H4 | 16.113 | 15 | −13.61795 |  | 0.0800 |
| VASP | r2scan+rvv10 | 600 | H4 | 82.450 | 12 | −13.63370 | 0.179 | 0.0944 |
| VASP | r2scan+rvv10 (spin) | 500 | H4 | 13.946 | 24 | −13.63070 |  | 0.0919 |
| VASP | r2scan+rvv10 | 600 | H4 | 11.521 | 16 | −13.65657 | 0.006 | 0.0059 |
| VASP | r2scan+rvv10 | 600 | H4 | 12.553 | 18 | −13.65714 | 0.002 | 0.0015 |
| VASP | r2scan+rvv10 | 600 | H4 | 12.553 | 80 | −13.65718 | −0.217 | 0.0014 |
| VASP | r2scan+rvv10 | 600 | C1O2 | 650.000 | 1 | −25.19194 | −0.000 | 0.0065 |
| VASP | r2scan+rvv10 | 600 | C1O2 | 650.000 | 1 | −25.19194 | −0.000 | 0.0066 |
| VASP | r2scan+rvv10 (spin) | 500 | C4O8 | 17.268 | 4 | −101.83379 |  | 0.3835 |
| VASP | r2scan+rvv10 | 600 | C4O8 | 13.412 | 4 | −102.13508 | −0.073 | 0.0234 |
| VASP | r2scan+rvv10 | 600 | C4O8 | 13.446 | 4 | −102.13466 | −0.009 | 0.0006 |
| VASP | r2scan+rvv10 | 600 | C4O8 | 13.446 | 15 | −102.13500 | −0.185 | 0.0004 |
| VASP | r2scan+rvv10 (spin) | 500 | C4O8 | 14.733 | 6 | −102.00402 |  | 0.3249 |
| VASP | r2scan+rvv10 | 600 | C4O8 | 13.441 | 4 | −102.13432 | −0.039 | 0.0099 |
| VASP | r2scan+rvv10 | 600 | C4O8 | 13.441 | 15 | −102.13514 | −0.208 | 0.0097 |
| VASP | r2scan+rvv10 (spin) | 500 | C2O4 | 14.759 | 18 | −50.96311 |  | 0.3321 |
| VASP | r2scan+rvv10 | 600 | C2O4 | 13.429 | 15 | −51.01568 | −0.078 | 0.0307 |
| VASP | r2scan+rvv10 | 600 | C2O4 | 13.429 | 60 | −51.01582 | −0.233 | 0.0301 |
| VASP | r2scan+rvv10 (spin) | 500 | H4C1 | 12.185 | 10 | −24.72815 |  | 0.0042 |
| VASP | r2scan+rvv10 | 600 | H4C1 | 9.029 | 8 | −24.77863 | 0.010 | 0.0042 |
| VASP | r2scan+rvv10 | 600 | H4C1 | 8.974 | 8 | −24.77878 | −0.002 | 0.0001 |
| VASP | r2scan+rvv10 | 600 | H4C1 | 8.974 | 29 | −24.77927 | −0.202 | 0.0008 |
| VASP | r2scan+rvv10 (spin) | 500 | H1O1Y1 | 12.135 | 10 | −36.87573 |  | 0.0000 |
| VASP | r2scan+rvv10 | 600 | H1O1Y1 | 12.168 | 10 | −36.87741 | −0.017 | 0.0000 |
| VASP | r2scan+rvv10 | 600 | H1O1Y1 | 12.168 | 29 | −36.87734 | −0.012 | 0.0000 |
| VASP | r2scan+rvv10 (spin) | 500 | Y8Ti4O20 | 13.440 | 8 | −456.98484 |  | 0.0484 |
| VASP | r2scan+rvv10 | 600 | Y8Ti4O20 | 13.291 | 5 | −457.03573 | 0.060 | 0.0117 |
| VASP | r2scan+rvv10 | 600 | Y8Ti4O20 | 13.291 | 18 | −457.03705 | 0.061 | 0.0112 |
| VASP | r2scan+rvv10 | 600 | C1H4 | 390.000 | 1 | −24.65855 | −0.006 | 0.0013 |
| VASP | r2scan+rvv10 | 600 | C1H4 | 390.000 | 1 | −24.65856 | −0.006 | 0.0012 |
